# Powder patterns and thermal motion: VXe2Se3N, polymorph S8

DFT here is VASP in r²SCAN+rVV10.

The nominal charges in VXe2Se3N are V +5, Xe +2, Se -2 and N -3.

Conventional cell of polymorph S8 in DFT, without thermal expansion
| Space group | a (Å) | b | c | α (°) | β | γ |
| --- | --- | --- | --- | --- | --- | --- |
| P1 | 6.772 | 11.602 | 23.664 | 87.4 | 83.2 | 73.9 |

Its highest X-ray peaks from 2θ = 3.1° to 70°, simulated for a wavelength of 1.5406 Å and lines 0.12° wide, each given by the reflection that adds the most at its top
| h k l | d (Å) | 2θ (°) | Peak's height (highest = 100) |
| --- | --- | --- | --- |
| 0 0 1 | 23.495 | 3.76 | 100 |
| 0 0 2 | 11.747 | 7.52 | 11 |
| 1 3 −2 | 3.444 | 25.85 | 10 |
| 0 0 7 | 3.356 | 26.54 | 17 |
| 2 1 3 | 3.232 | 27.58 | 20 |
| 2 1 −4 | 2.778 | 32.19 | 14 |

Limits and warnings
Texture, absorption, anomalous scattering and diffuse scattering are left out.
The peaks' angles have no error bar, since the learned potential's relaxed structure is too far from DFT's for their lines to be compared.
No thermal factors or expansion could be calculated for S8, since too many of its interpolated phonons in the learned potential are imaginary.
The neutron pattern is the nuclei's alone, with no magnetic lines.
